# A search for the easiest hydrolysis for S324: MnV3Pd2F21

Its self-consistent runs, the preliminary ones and those for corrections included. Energies and band edges depend on the cutoff and k-points, and different programs and functionals share no zero
| Program | Functional | Cutoff (eV) | Cell | Å³/atom | k-points | Energy (eV) | Pressure (GPa) | Largest force (eV/Å) |
| --- | --- | --- | --- | --- | --- | --- | --- | --- |
| VASP | r2scan+rvv10 (spin) | 500 | V2F8 | 12.833 | 16 | −85.36349 |  | 0.4376 |
| VASP | r2scan+rvv10 (spin) | 600 | V2F8 | 11.940 | 10 | −85.44827 | 0.026 | 0.0085 |
| VASP | r2scan+rvv10 | 500 | V2F8 | 11.940 | 16 | −84.23756 |  | 0.2102 |
| VASP | r2scan+rvv10 (spin) | 500 | V2F8 | 11.940 | 16 | −85.43556 |  | 0.0108 |
| VASP | r2scan+rvv10 (spin) | 500 | V2F8 | 11.940 | 16 | −85.44721 |  | 0.0309 |
| VASP | r2scan+rvv10 (spin) | 500 | V4F16 | 11.940 | 8 | −170.87986 |  | 0.0233 |
| VASP | r2scan+rvv10 (spin) | 500 | V2F8 | 11.940 | 16 | −85.43009 |  | 0.0281 |
| VASP | r2scan+rvv10 (spin) | 500 | V4F16 | 11.940 | 8 | −170.90317 |  | 0.0381 |
| VASP | r2scan+rvv10 (spin) | 500 | V4F16 | 11.940 | 10 | −170.87235 |  | 0.0356 |
| VASP | r2scan+rvv10 (spin) | 500 | V2F8 | 11.940 | 16 | −85.43519 |  | 0.0112 |
| VASP | r2scan+rvv10 (spin) | 600 | V4F16 | 11.940 | 30 | −170.92325 | −0.029 | 0.0387 |
| VASP | r2scan+rvv10 (spin) | 500 | V8F40 | 13.393 | 5 | −380.37592 |  | 0.5050 |
| VASP | r2scan+rvv10 | 600 | V8F40 | 12.939 | 4 | −380.45086 | −0.016 | 0.0165 |
| VASP | r2scan+rvv10 | 600 | V8F40 | 12.939 | 15 | −380.45245 | −0.009 | 0.0163 |
| VASP | r2scan+rvv10 (spin) | 500 | Mn1Pd1F6 | 12.299 | 14 | −71.88464 |  | 0.1300 |
| VASP | r2scan+rvv10 (spin) | 600 | Mn1Pd1F6 | 11.994 | 10 | −71.89966 | 0.097 | 0.0225 |
| VASP | r2scan+rvv10 | 500 | Mn1Pd1F6 | 11.994 | 14 | −68.89370 |  | 0.3507 |
| VASP | r2scan+rvv10 (spin) | 500 | Mn1Pd1F6 | 11.994 | 14 | −71.89232 |  | 0.0286 |
| VASP | r2scan+rvv10 (spin) | 500 | Mn1Pd1F6 | 11.994 | 14 | −71.93676 |  | 0.1493 |
| VASP | r2scan+rvv10 (spin) | 500 | Mn2Pd2F12 | 11.994 | 20 | −143.78137 |  | 0.1260 |
| VASP | r2scan+rvv10 (spin) | 500 | Mn2Pd2F12 | 11.994 | 8 | −143.83858 |  | 0.2831 |
| VASP | r2scan+rvv10 (spin) | 600 | Mn1Pd1F6 | 11.773 | 10 | −71.95448 | 0.011 | 0.0012 |
| VASP | r2scan+rvv10 (spin) | 500 | F6Pd1V1 | 12.704 | 26 | −73.72270 |  | 0.4833 |
| VASP | r2scan+rvv10 (spin) | 600 | F6Pd1V1 | 12.403 | 26 | −73.77065 | −0.057 | 0.0357 |
| VASP | r2scan+rvv10 (spin) | 600 | F6Pd1V1 | 12.403 | 112 | −73.77060 | −0.049 | 0.0356 |
| VASP | r2scan+rvv10 | 500 | F6Pd1V1 | 12.403 | 51 | −72.93121 |  | 0.6882 |
| VASP | r2scan+rvv10 (spin) | 500 | F6Pd1V1 | 12.403 | 51 | −73.75043 |  | 0.0558 |
| VASP | r2scan+rvv10 (spin) | 500 | F6Pd1V1 | 12.403 | 51 | −73.84354 |  | 0.2155 |
| VASP | r2scan+rvv10 (spin) | 500 | F12Pd2V2 | 12.403 | 21 | −147.62153 |  | 0.1901 |
| VASP | r2scan+rvv10 (spin) | 500 | F6Pd1V1 | 12.403 | 42 | −73.74894 |  | 0.0553 |
| VASP | r2scan+rvv10 (spin) | 500 | F12Pd2V2 | 12.403 | 21 | −147.60513 |  | 0.4541 |
| VASP | r2scan+rvv10 (spin) | 500 | F6Pd1V1 | 12.403 | 42 | −73.74843 |  | 0.0556 |
| VASP | r2scan+rvv10 (spin) | 500 | F12Pd2V2 | 12.403 | 21 | −147.67249 |  | 0.2785 |
| VASP | r2scan+rvv10 (spin) | 500 | F6Pd1V1 | 12.403 | 42 | −73.74979 |  | 0.0554 |
| VASP | r2scan+rvv10 (spin) | 500 | F12Pd2V2 | 12.403 | 21 | −147.62374 |  | 0.4512 |
| VASP | r2scan+rvv10 (spin) | 500 | F12Pd2V2 | 12.403 | 21 | −147.71999 |  | 0.1901 |
| VASP | r2scan+rvv10 (spin) | 500 | F12Pd2V2 | 12.403 | 21 | −147.61000 |  | 0.3006 |
| VASP | r2scan+rvv10 (spin) | 600 | F12Pd2V2 | 12.340 | 14 | −147.77179 | 0.011 | 0.0085 |
| VASP | r2scan+rvv10 (spin) | 600 | F12Pd2V2 | 12.341 | 14 | −147.77193 | 0.074 | 0.0046 |
| VASP | r2scan+rvv10 | 600 | O1H2 | 650.000 | 1 | −15.06426 | −0.002 | 0.0012 |
| VASP | r2scan+rvv10 | 600 | O1H2 | 650.000 | 1 | −15.06427 | −0.002 | 0.0012 |
| VASP | r2scan+rvv10 | 600 | F1H1 | 975.000 | 1 | −9.02222 | 0.001 | 0.0003 |
| VASP | r2scan+rvv10 | 600 | F1H1 | 975.000 | 1 | −9.02222 | 0.001 | 0.0004 |
| VASP | r2scan+rvv10 (spin) | 500 | Mn2F6 | 13.668 | 17 | −71.84267 |  | 0.0373 |
| VASP | r2scan+rvv10 (spin) | 600 | Mn2F6 | 12.472 | 24 | −71.87827 | 0.055 | 0.0149 |
| VASP | r2scan+rvv10 (spin) | 600 | Mn2F6 | 12.332 | 17 | −71.90024 | 0.011 | 0.0029 |
| VASP | r2scan+rvv10 (spin) | 600 | Mn2F6 | 12.332 | 68 | −71.89203 | 0.221 | 0.0835 |
| VASP | r2scan+rvv10 (spin) | 500 | Mn2F6 | 12.332 | 44 | −71.58265 |  | 1.0594 |
| VASP | r2scan+rvv10 (spin) | 500 | Mn2F6 | 12.332 | 44 | −71.88022 |  | 0.0895 |
| VASP | r2scan+rvv10 (spin) | 500 | Mn4F12 | 12.332 | 26 | −143.61540 |  | 0.4306 |
| VASP | r2scan+rvv10 (spin) | 500 | Mn4F12 | 12.332 | 26 | −143.24481 |  | 0.8946 |
| VASP | r2scan+rvv10 (spin) | 500 | Mn4F12 | 12.332 | 25 | −143.51254 |  | 0.5031 |
| VASP | r2scan+rvv10 (spin) | 500 | Mn2F6 | 12.332 | 46 | −71.88495 |  | 0.0580 |
| VASP | r2scan+rvv10 (spin) | 500 | Mn4F12 | 12.332 | 25 | −143.52098 |  | 0.5416 |
| VASP | r2scan+rvv10 (spin) | 500 | Mn2F6 | 12.332 | 46 | −71.88103 |  | 0.0619 |
| VASP | r2scan+rvv10 (spin) | 600 | Mn2F6 | 11.701 | 17 | −71.80451 | 0.014 | 0.0037 |
| VASP | r2scan+rvv10 (spin) | 600 | Mn2F6 | 12.332 | 150 | −71.89340 | 0.238 | 0.0372 |
| VASP | r2scan+rvv10 (spin) | 500 | Pd2O2 | 12.539 | 18 | −56.13627 |  | 0.0000 |
| VASP | r2scan+rvv10 | 600 | Pd2O2 | 12.369 | 24 | −56.15381 | 0.167 | 0.0000 |
| VASP | r2scan+rvv10 (spin) | 500 | Pd2O2 | 12.369 | 40 | −56.13822 |  | 0.0000 |
| VASP | r2scan+rvv10 | 500 | Pd2O2 | 12.369 | 40 | −56.13822 |  | 0.0000 |
| VASP | r2scan+rvv10 (spin) | 500 | Pd4O4 | 12.369 | 20 | −112.27782 |  | 0.0000 |
| VASP | r2scan+rvv10 | 600 | Pd2O2 | 12.369 | 216 | −56.14972 | 0.126 | 0.0000 |
| VASP | r2scan+rvv10 (spin) | 500 | V4O4F12 | 14.246 | 10 | −177.25609 |  | 1.1535 |
| VASP | r2scan+rvv10 | 600 | V4O4F12 | 12.803 | 7 | −177.52386 | 0.132 | 0.0294 |
| VASP | r2scan+rvv10 | 600 | V4O4F12 | 12.860 | 7 | −177.52509 | −0.069 | 0.0099 |
| VASP | r2scan+rvv10 | 600 | V4O4F12 | 12.860 | 32 | −177.52449 | −0.018 | 0.0079 |
